# The study of a defect in HSE06 for S43: K2CrPdO5

Its self-consistent runs, the preliminary ones and those for corrections included. Energies and band edges depend on the cutoff and k-points, and different programs and functionals share no zero. A gap that is reported also takes in k-points off these meshes
| Program | Functional | Cutoff (eV) | Cell | Å³/atom | k-points | Energy (eV) | Band edges on its mesh (eV) | Pressure (GPa) | Largest force (eV/Å) |
| --- | --- | --- | --- | --- | --- | --- | --- | --- | --- |
| Our DFT code | r2scan+rvv10 | 500 | K8Pd4Cr4O20 | 15.037 | 10 | −65172.99676 | 6.8043 7.8404 | −0.041 | 0.0748 |
| Our DFT code | r2scan+rvv10 | 500 | K8Pd4Cr4O20 | 15.039 | 10 | −65172.99744 | 6.8061 7.8437 | 0.006 | 0.0084 |
| Our DFT code | r2scan+rvv10 | 500 | K8Pd4Cr4O20 | 15.039 | 30 | −65172.99743 | 6.8170 7.8425 | 0.006 | 0.0084 |
| Our DFT code | r2scan (the frozen core as stored) | 500 | K8Pd4Cr4O20 | 15.039 | 10 | −65194.67895 | 6.8259 7.8603 | 1.073 | 0.0471 |
| Our DFT code | r2scan (the frozen core as stored) | 500 | K8Pd4Cr4O20 | 15.039 | 30 | −65194.67894 | 6.8369 7.8588 | 1.073 | 0.0471 |
| Our DFT code | r2scan (the frozen core as stored) | 500 | K8Pd4Cr4O20 | 15.039 | 30 | −65194.67894 | 6.8369 7.8588 |  |  |
| Our DFT code | hse06 (the frozen core as stored) | 500 | K8Pd4Cr4O20 | 15.039 | 6 | −65062.64565 | 6.1453 8.1506 |  |  |
| Our DFT code | r2scan (the frozen core as stored) | 500 | K8Pd4Cr4O20 | 15.039 | 18 | −65194.67900 | 6.8328 7.8613 | 1.073 | 0.0471 |
| VASP | r2scan | 420 | K8Pd4Cr4O20 | 15.039 | 18 | −381.22768 |  | 0.083 | 0.1006 |
| VASP | r2scan+rvv10 | 420 | K8Pd4Cr4O20 | 15.039 | 18 | −372.66346 |  | −0.956 | 0.1353 |
| Our DFT code | r2scan | 500 | K8Pd4Cr4O20 | 15.039 | 10 | −65194.66507 | 6.8293 7.8644 | 1.103 | 0.0436 |
| Our DFT code | r2scan | 500 | K8Pd4Cr4O20 | 15.039 | 30 | −65194.66506 | 6.8403 7.8629 | 1.103 | 0.0435 |
| Our DFT code | r2scan | 500 | K8Pd4Cr4O20 | 15.039 | 10 | −65194.66507 | 6.8293 7.8644 |  |  |
| Our DFT code | r2scan | 500 | K8Pd4Cr4O20 | 15.039 | 18 | −65194.66507 | 6.8403 7.8644 |  |  |

Its other runs
| Program | Run | Functional | Cutoff or basis | Atoms | k-mesh | Charge | Energy (eV) | Levels round the gap (eV) |
| --- | --- | --- | --- | --- | --- | --- | --- | --- |
| VASP | supercell | pbesol | 300 eV | 72 | one point |  | −463.32291 | 1.558 1.577 2.429 2.440 |
| VASP | supercell | pbesol | 300 eV | 71 | one point | +2 | −458.50413 | 1.579 1.625 1.667 1.831 |
| VASP | supercell | pbesol | 300 eV | 71 | one point | +2 | −457.51287 | 1.327 1.351 1.377 2.308 |
| VASP | supercell | pbesol | 300 eV | 71 | one point | +2 | −457.23736 | 1.334 1.349 1.359 2.186 |
| VASP | supercell | pbesol | 300 eV | 71 | one point |  | −454.39166 | 1.546 2.040 2.380 2.413 |
| VASP | supercell | pbesol | 300 eV | 71 | one point |  | −454.78475 | 2.149 2.167 2.336 2.354; 1.678 1.694 2.338 2.359 |
| VASP | supercell | pbesol | 300 eV | 71 | one point | +1 | −456.87790 | 1.577 1.733 2.008 2.334; 1.532 1.577 2.332 2.356 |
| VASP | supercell | pbesol | 300 eV | 71 | one point | +1 | −456.81692 | 1.577 1.675 1.887 2.300; 1.532 1.576 2.260 2.321 |
| VASP | supercell | pbesol | 300 eV | 71 | one point | +1 | −456.90380 | 1.574 1.711 2.108 2.328; 1.529 1.575 2.329 2.351 |
| VASP | supercell | r2scan+rvv10 | 420 eV | 72 | one point |  | −745.31442 | 1.163 1.183 2.221 2.228 |
| VASP | supercell | r2scan+rvv10 | 420 eV | 71 | one point | +2 | −738.90104 | 1.259 1.299 1.354 1.508 |
| VASP | supercell | r2scan+rvv10 | 420 eV | 71 | one point |  | −736.11269 | 1.609 1.662 2.109 2.135; 1.316 1.329 2.111 2.139 |
| VASP | supercell | r2scan+rvv10 | 420 eV | 71 | one point | +1 | −737.80805 | 1.173 1.209 1.829 2.080; 1.173 1.209 2.083 2.151 |
| VASP | supercell | pbesol | 300 eV | 72 | one point |  | −463.32089 | 1.558 1.580 2.429 2.442 |
| VASP | supercell | hse06 | 420 eV | 71 | one point | +1 | −546.34138 | 0.554 0.561 2.175 2.402; 0.554 0.561 2.405 2.475 |
| VASP | supercell | hse06 | 420 eV | 72 | one point |  | −554.39296 | 0.512 0.513 2.526 2.552 |
| VASP | supercell | hse06 | 420 eV | 71 | one point |  | −544.98906 | 0.705 0.823 2.397 2.422; 0.638 0.665 2.398 2.425 |
